# The vibrations under pressure: In2Ni3Si3, polymorph S10

The nominal charges in In2Ni3Si3 are In +3, Ni +2 and Si -4.

Settings, polymorph S10 of In2Ni3Si3
Our DFT code, 500 eV, 0 K, no spin or spin–orbit coupling; structure and forces: r²SCAN+rVV10
occupations: Gaussian smearing of 0.1 eV; no gap in r²SCAN+rVV10 on the 6×6×2 k-mesh
error bars cover: half the difference between squeezing and stretching; never the functional's error or temperature
not calculated: wave vectors other than Γ, pressures beyond these cells'

Modes at Γ under pressure, polymorph S10 of In2Ni3Si3: those with the least and the greatest Grüneisen parameter, and the one of highest frequency (one mode can be several of these)
cm⁻¹   symmetry  cm⁻¹ per GPa  Grüneisen
12.2   A         -0.39 ± 0.02  -3.31
22.6   A         1.36 ± 0.04   6.30
435.1  A         5.37 ± 0.17   1.28
bulk modulus from these cells: 104.1 GPa
modes that soften by more than their error bar: 1 of 189

Wall time and hardware
Our DFT code, r²SCAN+rVV10, the stress and forces of a strained cell: 64 atoms (P1 at rest), 7×7×2 k-points, 500 eV, 39 s (median of 12 runs) on one NVIDIA H100 GPU
Our DFT code, r²SCAN+rVV10, the forces in the squeezed cell: 64 atoms (P1 at rest), 6×6×2 k-points, 500 eV, 10 s (median of 385 runs) on one NVIDIA H100 GPU
Our DFT code, r²SCAN+rVV10, the forces in the stretched cell: 64 atoms (P1 at rest), 6×6×2 k-points, 500 eV, 10 s (median of 385 runs) on one NVIDIA H100 GPU
